# Thermal expansion and heat capacity: Si3Ge3C10Se2S2N20F20, polymorph S7

The nominal charges in Si3Ge3C10Se2S2N20F20 are Si +4, Ge +4, C +4, Se +4, S +4, N -3 and F -1.

The phonons here are calculated in the learned interatomic potential that was used for the structure search.

## Polymorph S7

The structure (P1, 60 atoms) was taken from DFT and relaxed again in the learned potential, since phonons need a structure at rest in the forces that are used. Its volume went from 17.093 to 17.956 Å³ per atom, a change of 5.0%, and the furthest that an atom moved within the cell was 0.894 Å. The conventional cell is then a = 6.480, b = 8.547 and c = 19.914 Å, with α = 92.0°, β = 92.0° and γ = 102.0°.

The force constants come from moving each of the 60 atoms of the primitive cell by ±0.02 Å along three axes, in a supercell of 2520 atoms whose shortest repeat is 37.1 Å. On a mesh of 10×8×4 wave vectors, which avoids Γ, the frequencies reach 70.96 THz and average 13.90 THz. As interpolated, the lowest is imaginary, at 0.41i THz, and the 0.92% of the modes that are imaginary or under 0.1 THz are left out of every sum.

The softest interpolated modes were calculated again in supercells that hold their wave vectors, which are given in the conventional cell's reciprocal axes.

| q | Atoms in the supercell | Lowest mode as interpolated (THz) | Calculated directly (THz) |
| --- | --- | --- | --- |
| (1/2, 1/2, 1/2) | 120 | 0.41i | 0.39i |
| (1/2, 1/2, 0) | 120 | 0.41i | 0.38i |

The harmonic modes give the following.

| T (K) | Heat capacity at a fixed cell (J/(K mol of atoms)) | Vibrational entropy (J/(K mol of atoms)) |
| --- | --- | --- |
| 50 | 8.26 | 7.11 |
| 100 | 12.04 | 14.15 |
| 150 | 14.22 | 19.48 |
| 200 | 15.76 | 23.79 |
| 250 | 16.95 | 27.44 |
| 300 | 17.91 | 30.62 |
| 350 | 18.70 | 33.44 |
| 400 | 19.36 | 35.98 |
| 450 | 19.92 | 38.30 |
| 500 | 20.39 | 40.42 |
| 600 | 21.16 | 44.21 |
| 700 | 21.75 | 47.52 |
| 800 | 22.22 | 50.45 |
| 900 | 22.59 | 53.09 |
| 1000 | 22.89 | 55.49 |

As a test, six supercells were drawn from the harmonic phonons' own distribution of displacements, with zero-point motion. This is the rms force that the harmonic constants miss in them, as a share of the whole, at the first of 100, 300 and 600 K where it passes 40%. The test's supercell is smaller than the phonons', and has harmonic constants of its own. A large share need not shift an element's mean frequency much.

| T (K) | All atoms of S7 | C | N | F | Si | S | Ge | Se |
| --- | --- | --- | --- | --- | --- | --- | --- | --- |
| 100 | 95% | 22% | 100% | 38% | 24% | 25% | 26% | 20% |

Polymorph S7's thermal expansion couldn't be calculated. To first order, warming to 300 K would strain it by −13.7% in the mean and 107.3% along one direction, and that theory is used only up to 1.7% and 3%. On the 10×8×4 mesh that gives the expansion, which can miss softer modes between its points, its lowest interpolated branch reaches 0.41i THz, and so soft a branch can make the strains from warming far too large. For these phonons DFT's structure of S7 was relaxed afresh in the learned potential, which changed it by 5.0% in volume and up to 0.89 Å in an atom's place. The phonons are those of the result, which can differ from the search's structure too. With the force constants interpolated between the supercell's own wave vectors, S7 has imaginary modes down to 0.41i THz, which are left out of any sum that meets them. At q = (1/2, 1/2, 1/2) in the conventional cell's reciprocal axes, interpolation gives 0.41i THz, and a supercell that holds that wave vector gives 0.39i THz. So the structure may distort when cold, and values that hang on the lowest modes are unsure. In S7 95% of the rms force at 100 K isn't harmonic, so its values at that temperature and above are rough. No separate long-range electric term is added to the phonons, so the splitting of longitudinal from transverse optical modes is missing at Γ and rough near it. Values above room temperature assume that the phase survives.


Relaxed in the learned potential, S7 has the same structure as S4, with no atom over 0.01 Å from its counterpart. So these values
  are that one structure's, and can't tell those polymorphs apart.